# Powder patterns and thermal motion: Al5Bi2Cl21, polymorph S530

DFT here is VASP in r²SCAN+rVV10.

The nominal charges in Al5Bi2Cl21 are Al +3, Bi +3 and Cl -1.

Conventional cell of polymorph S530 at 300 K, from DFT's static cell and the learned potential's expansion by zero-point and thermal motion together
| Space group | a (Å) | b | c | α (°) | β | γ |
| --- | --- | --- | --- | --- | --- | --- |
| P1 | 7.576 | 7.722 | 16.466 | 82.9 | 85.4 | 68.3 |

Its highest X-ray peaks from 2θ = 3.1° to 70°, simulated for a wavelength of 1.5406 Å and lines 0.12° wide, each given by the reflection that adds the most at its top, and how far the learned potential's own cell would shift that
| h k l | d (Å) | 2θ (°) | Peak's height (highest = 100) | Shift in 2θ (°) |
| --- | --- | --- | --- | --- |
| 0 0 2 | 8.164 | 10.83 | 100 | 0.02 |
| 0 1 0 | 7.139 | 12.39 | 89 | −0.07 |
| 1 0 0 | 7.035 | 12.57 | 68 | 0.00 |
| 1 0 1 | 6.551 | 13.50 | 54 | −0.04 |
| 1 1 1 | 6.119 | 14.46 | 74 | −0.06 |
| 1 −1 0 | 4.292 | 20.68 | 29 | −0.05 |

Mean square displacements in S530 at 300 K, in the learned potential (Å²)
| Al | Cl | Bi |
| --- | --- | --- |
| 0.0627 | 0.0888 | 0.0610 |

Limits and warnings
Texture, absorption, anomalous scattering and diffuse scattering are left out.
With the force constants interpolated between the supercell's own wave vectors, S530 has imaginary modes down to 0.15i THz, which are left out of any sum that meets them. At q = (1/2, 1/2, 1/2) in the conventional cell's reciprocal axes, interpolation gives 0.14i THz, and a supercell that holds that wave vector gives 0.14i THz. So the potential has a weak instability there, and values that hang on the lowest modes are unsure.
In S530 54% of the rms force at 600 K isn't harmonic, so its values at that temperature and above are rough.
No separate long-range electric term is added to the phonons, so the splitting of longitudinal from transverse optical modes is missing at Γ and rough near it.
